# More states and competing phases in DFT: Ba3Ta4Ga13

DFT here is VASP in r²SCAN+rVV10.

Ba2TaGa8, as DFT relaxed it:
Fmmm; a 6.421, b 9.412, c 16.088, α 90.0, β 90.0, γ 90.0
Ba 8i 0.000 0.000 0.866
Ta 4b 0.500 0.000 0.000
Ga 16m 0.000 0.134 0.645
Ga 8e 0.250 0.750 0.000
Ga 8f 0.250 0.250 0.750
Ba has 21 neighbours at 3.41–4.93 Å; Ta has 12 neighbours at 2.66–3.86 Å; Ga has 6 to 8 neighbours at 2.53–3.57 Å.

The relaxation of Ba2TaGa8 on the coarser k-mesh, printed by the script:
step   energy/eV  volume/Å³  force/(eV/Å)  pressure/GPa  cycles
   1  -197.14287    245.132        0.1413        -1.123      34
   2  -197.15378    240.261        0.1391         0.364      20
   3  -197.16545    241.607        0.0329        -0.171      17
   4  -197.16564    241.078        0.0107         0.105      19
   5  -197.16577    241.211         0.006         0.095      21
   6    -197.166    241.447        0.0091         2.794      14
   7  -196.96952    257.136        0.0801        -3.817      39
   8  -197.13236    247.789        0.0163         -1.67      15
   9  -197.15323    245.345        0.0056        -1.056      22
  10  -197.16579    241.196        0.0093        -0.022      14
  11  -197.16559    241.017        0.0047        -0.236      17
  12  -197.05099    231.275        0.1755         3.189      20
  13  -197.16587    241.447        0.0057         0.011      43
  14  -197.14631    246.308        0.0036        -1.856      21
  15   -197.1656    242.197        0.0003         0.333      28
  16  -197.09626    250.691        0.0105        -1.897      34
  17  -197.15823    244.472        0.0037        -0.463      22
  18  -197.16072     243.96        0.0012         0.226      13
  19  -197.15895     244.34        0.0005        -0.854      32
  20   -197.1634    240.292        0.0623        -0.097      17
  21   -197.1659    241.166         0.019         0.391      19
  22  -197.06518    250.345        0.2954        -2.558      19
  23  -197.16375    242.847         0.039        -0.403      16
  24  -197.16513    242.453         0.023        -0.453      18
  25  -197.16033    239.739        0.0958         0.666      20
  26  -197.16569    241.998        0.0013        -0.027      18
  27  -197.16544    242.218        0.0112        -0.563      21
  28  -197.16567    242.093        0.0075        -0.129      31
  29  -197.16539    242.267        0.0048        -0.027      18
  30  -197.16028    243.912        0.0199        -0.696      27
  31  -197.16439    242.859        0.0119        -0.741      11
  32  -197.16528    242.481        0.0031         -0.09      16
  33   -197.1637    243.136        0.0079        -0.409      18
  34  -197.16447    242.887        0.0022        -0.027      19
  35  -197.16389    243.057        0.0027        -0.251      23

VASP's OSZICAR for Ba2TaGa8, on the final 7×7×4 k-mesh:
       N       E                     dE             d eps       ncg     rms          rms(c)
DAV:   1    -0.197274239833E+03   -0.19727E+03   -0.52327E+00 11710   0.163E+01    0.416E+01
DAV:   2    -0.197207874668E+03    0.66365E-01   -0.23849E+00 14805   0.161E+01    0.239E+01
DAV:   3    -0.197766624459E+03   -0.55875E+00   -0.40878E+00 14025   0.166E+01    0.119E+01
DAV:   4    -0.197102405502E+03    0.66422E+00   -0.20151E+00 14430   0.783E+00    0.150E+00
DAV:   5    -0.197161272250E+03   -0.58867E-01   -0.43203E-01 13315   0.427E+00    0.399E+00
DAV:   6    -0.197172756193E+03   -0.11484E-01   -0.11040E-01 13980   0.164E+00    0.515E+00
DAV:   7    -0.197175287653E+03   -0.25315E-02   -0.24244E-02 14605   0.165E+00    0.691E+00
DAV:   8    -0.197177825850E+03   -0.25382E-02   -0.15741E-02 14335   0.242E+00    0.607E+00
DAV:   9    -0.197184070135E+03   -0.62443E-02   -0.25668E-02 14340   0.302E+00    0.420E+00
DAV:  10    -0.197181698446E+03    0.23717E-02   -0.83106E-03 16135   0.104E+00    0.584E+00
DAV:  11    -0.197187696098E+03   -0.59977E-02   -0.19146E-02 14370   0.330E+00    0.252E+00
DAV:  12    -0.197186495752E+03    0.12003E-02   -0.54630E-03 14590   0.456E-01    0.336E+00
DAV:  13    -0.197185064282E+03    0.14315E-02   -0.16443E-03 15370   0.432E-01    0.408E+00
DAV:  14    -0.197179512806E+03    0.55515E-02   -0.37311E-03 13595   0.128E+00    0.273E+00
DAV:  15    -0.197176833506E+03    0.26793E-02   -0.33173E-03 13110   0.119E+00    0.278E+00
DAV:  16    -0.197176387516E+03    0.44599E-03   -0.18257E-03 16715   0.511E-01    0.275E+00
DAV:  17    -0.197176088106E+03    0.29941E-03   -0.27601E-03 16070   0.414E-01    0.771E-01
DAV:  18    -0.197175621838E+03    0.46627E-03   -0.71754E-04 12715   0.565E-01    0.490E-01
DAV:  19    -0.197175246409E+03    0.37543E-03   -0.14053E-03 14550   0.843E-01    0.105E-01
DAV:  20    -0.197175321011E+03   -0.74602E-04   -0.78085E-04 12765   0.225E-01    0.905E-02
DAV:  21    -0.197175298310E+03    0.22701E-04   -0.95778E-05 14420   0.153E-01    0.639E-02
DAV:  22    -0.197175294412E+03    0.38983E-05   -0.51346E-05 15640   0.523E-02    0.553E-02
DAV:  23    -0.197175301124E+03   -0.67125E-05   -0.26694E-06  7940   0.164E-02    0.567E-02
DAV:  24    -0.197175276767E+03    0.24357E-04   -0.13673E-06  6900   0.263E-02    0.587E-02
DAV:  25    -0.197175260160E+03    0.16607E-04   -0.76544E-06  8060   0.234E-02    0.860E-02
DAV:  26    -0.197175308717E+03   -0.48556E-04   -0.66327E-06  7880   0.371E-02    0.169E-02
DAV:  27    -0.197175325547E+03   -0.16830E-04   -0.34830E-06  7350   0.159E-02    0.367E-02
DAV:  28    -0.197175314229E+03    0.11318E-04   -0.10138E-06  6380   0.162E-02    0.214E-02
DAV:  29    -0.197175309072E+03    0.51573E-05   -0.70043E-07  6065   0.665E-03    0.153E-02
DAV:  30    -0.197175314887E+03   -0.58151E-05   -0.48145E-07  6005   0.864E-03    0.235E-02
DAV:  31    -0.197175308582E+03    0.63049E-05   -0.44225E-07  5965   0.574E-03    0.151E-02
DAV:  32    -0.197175304135E+03    0.44469E-05   -0.30828E-07  5935   0.607E-03    0.897E-03
DAV:  33    -0.197175302951E+03    0.11842E-05   -0.25075E-07  5950   0.467E-03
   1 F= -.19717530E+03 E0= -.19716352E+03  d E =-.235612E-01
